# More states and competing phases in DFT: Sr5Ti9Hg3PbO27

DFT here is VASP in r²SCAN+rVV10.

Sr2Ti3HgO9, as DFT relaxed it:
P1; a 6.715, b 6.716, c 16.942, α 97.3, β 97.8, γ 109.6
Sr 0.829 0.333 0.164
Sr 0.341 0.826 0.165
Sr 0.167 0.165 0.335
Sr 0.661 0.174 0.832
Sr 0.834 0.828 0.664
Sr 0.170 0.666 0.836
Sr 0.003 0.997 0.997
Sr 0.502 0.500 0.000
Ti 0.837 0.830 0.166
Ti 0.664 0.165 0.334
Ti 0.157 0.658 0.333
Ti 0.334 0.327 0.166
Ti 0.989 0.995 0.497
Ti 0.496 0.491 0.497
Ti 0.843 0.327 0.660
Ti 0.660 0.665 0.828
Ti 0.162 0.168 0.828
Ti 0.325 0.809 0.662
Ti 0.000 0.497 0.998
Ti 0.502 0.999 0.997
Hg 0.664 0.668 0.331
Hg 0.998 0.505 0.498
Hg 0.490 0.990 0.501
Hg 0.350 0.315 0.663
O 0.307 0.528 0.265
O 0.925 0.401 0.317
O 0.744 0.965 0.265
O 0.076 0.107 0.177
O 0.038 0.754 0.245
O 0.498 0.214 0.245
O 0.927 0.692 0.081
O 0.594 0.394 0.405
O 0.017 0.818 0.405
O 0.395 0.160 0.081
O 0.873 0.153 0.432
O 0.260 0.745 0.999
O 0.168 0.430 0.092
O 0.717 0.801 0.509
O 0.597 0.573 0.164
O 0.288 0.570 0.433
O 0.425 0.945 0.359
O 0.668 0.930 0.092
O 0.262 0.043 0.740
O 0.932 0.905 0.829
O 0.706 0.486 0.741
O 0.086 0.608 0.687
O 0.977 0.260 0.760
O 0.508 0.791 0.760
O 0.991 0.187 0.600
O 0.611 0.848 0.924
O 0.083 0.319 0.924
O 0.419 0.614 0.601
O 0.841 0.577 0.913
O 0.296 0.211 0.497
O 0.146 0.857 0.572
O 0.749 0.264 0.007
O 0.591 0.072 0.649
O 0.342 0.078 0.913
O 0.414 0.436 0.843
O 0.726 0.438 0.573
Sr has 10 to 12 O at 2.47–3.00 Å; Ti has 6 O at 1.85–2.12 Å; Hg has 5 or 6 O at 2.28–2.77 Å.

The relaxation of Sr2Ti3HgO9 on the coarser k-mesh, printed by the script:
step   energy/eV  volume/Å³  force/(eV/Å)  pressure/GPa  cycles
   1  -922.03008     696.96        0.1809         1.451      11
   2  -922.07164    700.924        0.0483         0.061      18
   3  -922.07445    700.895        0.0233         0.046      16

VASP's OSZICAR for Sr2Ti3HgO9, on the final 4×4×2 k-mesh:
       N       E                     dE             d eps       ncg     rms          rms(c)
DAV:   1    -0.922974059841E+03   -0.92297E+03   -0.14454E+01 21730   0.216E+01    0.257E+01
DAV:   2    -0.922152776255E+03    0.82128E+00   -0.26956E+00 23460   0.156E+01    0.155E+01
DAV:   3    -0.922262573874E+03   -0.10980E+00   -0.88136E-01 24190   0.932E+00    0.401E+00
DAV:   4    -0.922102608015E+03    0.15997E+00   -0.22612E-01 25260   0.491E+00    0.919E-01
DAV:   5    -0.922107697826E+03   -0.50898E-02   -0.64111E-02 24500   0.144E+00    0.722E-01
DAV:   6    -0.922108310907E+03   -0.61308E-03   -0.80950E-03 25340   0.553E-01    0.469E-01
DAV:   7    -0.922107969269E+03    0.34164E-03   -0.19273E-03 22560   0.400E-01    0.116E-01
DAV:   8    -0.922107977154E+03   -0.78850E-05   -0.82293E-04 22680   0.140E-01    0.930E-02
DAV:   9    -0.922107966805E+03    0.10349E-04   -0.34045E-05 10790   0.607E-02
   1 F= -.92210797E+03 E0= -.92210797E+03  d E =-.142845E-14

Sr3Ti6Hg2PbO18, as DFT relaxed it:
P1; a 6.724, b 10.977, c 11.020, α 119.7, β 90.1, γ 90.3
Sr 0.501 0.504 0.499
Sr 0.832 0.336 0.167
Sr 0.820 0.842 0.174
Sr 0.164 0.171 0.335
Sr 0.161 0.672 0.838
Sr 0.163 0.673 0.342
Ti 0.652 0.173 0.844
Ti 0.332 0.839 0.675
Ti 0.324 0.337 0.167
Ti 0.313 0.342 0.675
Ti 0.994 0.505 0.504
Ti 0.667 0.175 0.336
Ti 0.662 0.678 0.840
Ti 0.664 0.674 0.338
Ti 0.327 0.841 0.176
Ti 0.986 0.509 0.004
Ti 0.989 0.014 0.506
Ti 0.005 0.005 0.007
Hg 0.496 0.000 0.006
Hg 0.815 0.340 0.674
Hg 0.153 0.167 0.834
Hg 0.492 0.507 0.007
Pb 0.834 0.845 0.674
Pb 0.487 0.015 0.513
O 0.887 0.096 0.900
O 0.806 0.079 0.152
O 0.839 0.832 0.894
O 0.135 0.909 0.090
O 0.195 0.913 0.843
O 0.159 0.166 0.105
O 0.531 0.981 0.738
O 0.490 0.266 0.280
O 0.501 0.796 0.003
O 0.479 0.012 0.273
O 0.499 0.724 0.729
O 0.518 0.200 0.008
O 0.199 0.414 0.571
O 0.090 0.402 0.801
O 0.186 0.156 0.555
O 0.428 0.235 0.774
O 0.552 0.267 0.538
O 0.472 0.508 0.792
O 0.855 0.324 0.401
O 0.831 0.613 0.941
O 0.822 0.106 0.664
O 0.767 0.355 0.935
O 0.849 0.071 0.397
O 0.830 0.562 0.664
O 0.513 0.743 0.234
O 0.483 0.733 0.483
O 0.508 0.487 0.219
O 0.822 0.575 0.414
O 0.868 0.591 0.177
O 0.830 0.834 0.422
O 0.200 0.643 0.059
O 0.167 0.923 0.592
O 0.172 0.430 0.327
O 0.155 0.668 0.586
O 0.159 0.389 0.058
O 0.159 0.893 0.324
Sr has 10 to 12 O at 2.48–2.99 Å; Ti has 6 O at 1.83–2.11 Å; Hg has 3 to 7 O at 2.19–2.81 Å; Pb has 7 or 11 O at 2.42–2.95 Å.

The relaxation of Sr3Ti6Hg2PbO18 on the coarser k-mesh, printed by the script:
step   energy/eV  volume/Å³  force/(eV/Å)  pressure/GPa  cycles
   1  -984.36455    702.595        0.1886         1.517      10
   2  -984.41816    706.397         0.052         0.065      14
   3   -984.4218    706.182         0.025        -0.025      16

VASP's OSZICAR for Sr3Ti6Hg2PbO18, on the final 4×3×3 k-mesh:
       N       E                     dE             d eps       ncg     rms          rms(c)
DAV:   1    -0.984867841850E+03   -0.98487E+03   -0.14487E+01 22740   0.207E+01    0.218E+01
DAV:   2    -0.984473771076E+03    0.39407E+00   -0.18246E+00 23880   0.120E+01    0.136E+01
DAV:   3    -0.984550901207E+03   -0.77130E-01   -0.67138E-01 25080   0.721E+00    0.398E+00
DAV:   4    -0.984424980758E+03    0.12592E+00   -0.18516E-01 24915   0.400E+00    0.112E+00
DAV:   5    -0.984425947310E+03   -0.96655E-03   -0.44995E-02 25215   0.113E+00    0.816E-01
DAV:   6    -0.984426281281E+03   -0.33397E-03   -0.49641E-03 24765   0.383E-01    0.304E-01
DAV:   7    -0.984426089845E+03    0.19144E-03   -0.13676E-03 24720   0.255E-01    0.112E-01
DAV:   8    -0.984426095799E+03   -0.59545E-05   -0.30945E-04 21795   0.115E-01    0.451E-02
DAV:   9    -0.984426095110E+03    0.68872E-06   -0.19776E-05 11685   0.461E-02
   1 F= -.98442610E+03 E0= -.98442610E+03  d E =-.668113E-33

SrTi4Hg3O12, as DFT relaxed it:
R-3; a 10.916, b 10.916, c 13.373, α 90.0, β 90.0, γ 120.0
Sr 3b 0.000 0.000 0.500
Sr 3a 0.000 0.000 0.000
Ti 6c 0.000 0.000 0.250
Ti 18f 0.170 0.835 0.580
Hg 9e 0.167 0.833 0.333
Hg 9d 0.833 0.167 0.167
O 18f 0.247 0.242 0.520
O 18f 0.868 0.026 0.337
O 18f 0.602 0.888 0.696
O 18f 0.229 0.726 0.506
Sr has 12 O at 2.65–2.74 Å; Ti has 6 O at 1.85–2.13 Å; Hg has 4 O at 2.15–2.49 Å.

The relaxation of SrTi4Hg3O12 on the coarser k-mesh, printed by the script:
step   energy/eV  volume/Å³  force/(eV/Å)  pressure/GPa  cycles
   1  -689.73183    455.717        0.0883         1.776      10
   2  -689.76539    460.023         0.015         0.129      16

VASP's OSZICAR for SrTi4Hg3O12, on the final 3×3×3 k-mesh:
       N       E                     dE             d eps       ncg     rms          rms(c)
DAV:   1    -0.690046806833E+03   -0.69005E+03   -0.11154E+01  4928   0.209E+01    0.143E+01
DAV:   2    -0.689843402076E+03    0.20340E+00   -0.12614E+00  5240   0.120E+01    0.836E+00
DAV:   3    -0.689861546916E+03   -0.18145E-01   -0.38641E-01  5352   0.625E+00    0.296E+00
DAV:   4    -0.689818542369E+03    0.43005E-01   -0.90059E-02  5456   0.325E+00    0.122E+00
DAV:   5    -0.689818248101E+03    0.29427E-03   -0.21956E-02  5360   0.109E+00    0.909E-01
DAV:   6    -0.689818772464E+03   -0.52436E-03   -0.38093E-03  5448   0.362E-01    0.196E-01
DAV:   7    -0.689818572692E+03    0.19977E-03   -0.11431E-03  5184   0.372E-01    0.100E-01
DAV:   8    -0.689818578184E+03   -0.54920E-05   -0.20759E-04  4328   0.903E-02    0.581E-02
DAV:   9    -0.689818572727E+03    0.54574E-05   -0.18005E-05  2328   0.458E-02
   1 F= -.68981857E+03 E0= -.68981857E+03  d E =-.121535E-33

SrTi2HgO6, as DFT relaxed it:
P21/c; a 7.696, b 7.731, c 10.997, α 90.0, β 134.4, γ 90.0
Sr 2b 0.500 0.500 0.500
Sr 2c 0.000 0.500 0.000
Ti 4e 0.999 0.256 0.255
Ti 4e 0.495 0.253 0.747
Hg 2d 0.500 0.000 0.500
Hg 2a 0.000 0.000 0.000
O 4e 0.326 0.708 0.014
O 4e 0.766 0.248 0.774
O 4e 0.832 0.795 0.821
O 4e 0.519 0.521 0.735
O 4e 0.955 0.509 0.740
O 4e 0.267 0.240 0.490
Sr has 10 or 12 O at 2.49–2.90 Å; Ti has 6 O at 1.82–2.17 Å; Hg has 2 or 4 O at 2.12–2.53 Å.

The relaxation of SrTi2HgO6 on the coarser k-mesh, printed by the script:
step   energy/eV  volume/Å³  force/(eV/Å)  pressure/GPa  cycles
   1  -644.62385    464.498        0.1626         1.433       9
   2  -644.64544    467.612        0.0222         0.097      24

VASP's OSZICAR for SrTi2HgO6, on the final 3×3×3 k-mesh:
       N       E                     dE             d eps       ncg     rms          rms(c)
DAV:   1    -0.644727497443E+03   -0.64473E+03   -0.10422E+01  7056   0.193E+01    0.206E+01
DAV:   2    -0.644702192847E+03    0.25305E-01   -0.12183E+00  8400   0.980E+00    0.129E+01
DAV:   3    -0.644746017500E+03   -0.43825E-01   -0.40957E-01  8008   0.572E+00    0.269E+00
DAV:   4    -0.644699283514E+03    0.46734E-01   -0.14343E-01  8464   0.364E+00    0.147E+00
DAV:   5    -0.644700003230E+03   -0.71972E-03   -0.24970E-02  8816   0.950E-01    0.110E+00
DAV:   6    -0.644699869162E+03    0.13407E-03   -0.43934E-03  8528   0.461E-01    0.515E-01
DAV:   7    -0.644699333680E+03    0.53548E-03   -0.18398E-03  8264   0.317E-01    0.202E-01
DAV:   8    -0.644699342446E+03   -0.87660E-05   -0.60424E-04  7512   0.139E-01    0.570E-02
DAV:   9    -0.644699339365E+03    0.30811E-05   -0.19553E-05  3791   0.546E-02
   1 F= -.64469934E+03 E0= -.64469934E+03  d E =-.923989E-35

Sr3Ti4HgO12, as DFT relaxed it:
P42/mnm; a 7.795, b 7.795, c 7.772, α 90.0, β 90.0, γ 90.0
Sr 4c 0.500 0.000 0.000
Sr 2b 0.000 0.000 0.500
Ti 8j 0.252 0.252 0.252
Hg 2a 0.000 0.000 0.000
O 16k 0.488 0.244 0.783
O 4g 0.760 0.240 0.000
O 4f 0.195 0.195 0.000
Sr has 10 or 12 O at 2.54–2.91 Å; Ti has 6 O at 1.85–2.08 Å; Hg has 2 O at 2.15 Å.

The relaxation of Sr3Ti4HgO12 on the coarser k-mesh, printed by the script:
step   energy/eV  volume/Å³  force/(eV/Å)  pressure/GPa  cycles
   1  -599.83722    469.714        0.1491         1.258      11
   2  -599.85556     472.28        0.0149        -0.023      17

VASP's OSZICAR for Sr3Ti4HgO12, on the final 3×3×3 k-mesh:
       N       E                     dE             d eps       ncg     rms          rms(c)
DAV:   1    -0.600722246399E+03   -0.60072E+03   -0.94014E+00  4256   0.225E+01    0.229E+01
DAV:   2    -0.599967893187E+03    0.75435E+00   -0.21310E+00  4632   0.174E+01    0.139E+01
DAV:   3    -0.599979641771E+03   -0.11749E-01   -0.54420E-01  4856   0.890E+00    0.543E+00
DAV:   4    -0.599918726835E+03    0.60915E-01   -0.10420E-01  4880   0.391E+00    0.773E-01
DAV:   5    -0.599920276853E+03   -0.15500E-02   -0.29355E-02  4840   0.126E+00    0.785E-01
DAV:   6    -0.599920569724E+03   -0.29287E-03   -0.25436E-03  5112   0.330E-01    0.126E-01
DAV:   7    -0.599920580496E+03   -0.10772E-04   -0.34012E-04  4664   0.153E-01    0.173E-01
DAV:   8    -0.599920576305E+03    0.41906E-05   -0.51813E-05  3008   0.572E-02
   1 F= -.59992058E+03 E0= -.59992058E+03  d E =-.274334E-98

Sr5Ti6PbO18, as DFT relaxed it:
Pc; a 5.543, b 16.601, c 7.793, α 90.0, β 90.1, γ 90.0
Sr 2a 0.881 0.334 0.305
Sr 2a 0.381 0.168 0.305
Sr 2a 0.380 0.500 0.305
Sr 2a 0.383 0.833 0.305
Sr 2a 0.881 0.666 0.305
Ti 2a 0.385 0.334 0.054
Ti 2a 0.885 0.168 0.054
Ti 2a 0.884 0.500 0.054
Ti 2a 0.885 0.832 0.053
Ti 2a 0.385 0.666 0.054
Ti 2a 0.394 0.000 0.055
Pb 2a 0.905 0.000 0.300
O 2a 0.122 0.419 0.069
O 2a 0.112 0.252 0.053
O 2a 0.367 0.328 0.310
O 2a 0.119 0.086 0.071
O 2a 0.622 0.415 0.068
O 2a 0.611 0.249 0.050
O 2a 0.613 0.084 0.067
O 2a 0.862 0.175 0.310
O 2a 0.865 0.506 0.310
O 2a 0.603 0.913 0.053
O 2a 0.622 0.747 0.070
O 2a 0.868 0.836 0.310
O 2a 0.611 0.581 0.052
O 2a 0.109 0.917 0.051
O 2a 0.123 0.752 0.067
O 2a 0.111 0.585 0.051
O 2a 0.363 0.661 0.310
O 2a 0.354 0.994 0.310
Sr has 12 O at 2.64–2.88 Å; Ti has 6 O at 1.85–2.09 Å; Pb has 11 O at 2.49–2.98 Å.

The relaxation of Sr5Ti6PbO18 on the coarser k-mesh, printed by the script:
step   energy/eV  volume/Å³  force/(eV/Å)  pressure/GPa  cycles
   1  -895.62454     714.54        0.1898         1.243      11
   2  -895.67281    717.104        0.0537         0.068      19
   3  -895.67743    717.041        0.0241        -0.026      18

VASP's OSZICAR for Sr5Ti6PbO18, on the final 4×3×2 k-mesh:
       N       E                     dE             d eps       ncg     rms          rms(c)
DAV:   1    -0.899002300476E+03   -0.89900E+03   -0.38716E+01 15006   0.326E+01    0.282E+01
DAV:   2    -0.896317297021E+03    0.26850E+01   -0.12866E+01 16095   0.293E+01    0.151E+01
DAV:   3    -0.895732615863E+03    0.58468E+00   -0.24858E+00 16356   0.141E+01    0.901E+00
DAV:   4    -0.895742320950E+03   -0.97051E-02   -0.53541E-01 16572   0.464E+00    0.198E+00
DAV:   5    -0.895712962466E+03    0.29358E-01   -0.20680E-01 15861   0.349E+00    0.978E-01
DAV:   6    -0.895710544345E+03    0.24181E-02   -0.56837E-02 17058   0.128E+00    0.626E-01
DAV:   7    -0.895710205607E+03    0.33874E-03   -0.74144E-03 16275   0.526E-01    0.241E-01
DAV:   8    -0.895710289739E+03   -0.84131E-04   -0.23799E-03 16347   0.299E-01    0.123E-01
DAV:   9    -0.895710255374E+03    0.34365E-04   -0.37604E-04 15042   0.109E-01    0.713E-02
DAV:  10    -0.895710198398E+03    0.56975E-04   -0.13004E-04 10551   0.114E-01    0.283E-02
DAV:  11    -0.895710217428E+03   -0.19030E-04   -0.31005E-04 13818   0.637E-02    0.324E-02
DAV:  12    -0.895710214592E+03    0.28356E-05   -0.11845E-05  7158   0.345E-02
   1 F= -.89571021E+03 E0= -.89571021E+03  d E =-.403164-136

Ti4Hg3PbO12, as DFT relaxed it:
C2; a 16.615, b 3.743, c 10.912, α 90.0, β 127.8, γ 90.0
Ti 4c 0.150 0.450 0.860
Ti 4c 0.268 0.948 0.790
Hg 2b 0.000 0.993 0.500
Hg 4c 0.859 0.630 0.590
Pb 2a 0.000 0.066 0.000
O 4c 0.754 0.442 0.204
O 4c 0.890 0.444 0.012
O 4c 0.032 0.465 0.675
O 4c 0.634 0.868 0.243
O 4c 0.192 0.947 0.885
O 4c 0.155 0.968 0.566
Ti has 5 or 6 O at 1.75–2.09 Å, not counting any longer bonds; Hg has 2 or 6 O at 2.01–2.56 Å; Pb has 4 O at 2.38–2.46 Å.

The relaxation of Ti4Hg3PbO12 on the coarser k-mesh, printed by the script:
step   energy/eV  volume/Å³  force/(eV/Å)  pressure/GPa  cycles
   1  -376.25597    267.214        0.2779          1.16      11
   2  -376.28417    268.186        0.0293         0.071      13
   3  -376.28529    268.246        0.0119        -0.024      13

VASP's OSZICAR for Ti4Hg3PbO12, on the final 7×3×3 k-mesh:
       N       E                     dE             d eps       ncg     rms          rms(c)
DAV:   1    -0.376501332874E+03   -0.37650E+03   -0.42315E+00 13440   0.196E+01    0.366E+00
DAV:   2    -0.376310534014E+03    0.19080E+00   -0.82771E-01 14960   0.133E+01    0.169E+00
DAV:   3    -0.376284784949E+03    0.25749E-01   -0.11319E-01 14728   0.480E+00    0.888E-01
DAV:   4    -0.376285199645E+03   -0.41470E-03   -0.17845E-02 15352   0.118E+00    0.466E-01
DAV:   5    -0.376285373936E+03   -0.17429E-03   -0.36690E-03 15005   0.591E-01    0.216E-01
DAV:   6    -0.376285351409E+03    0.22527E-04   -0.90322E-04 15312   0.313E-01    0.772E-02
DAV:   7    -0.376285356458E+03   -0.50486E-05   -0.22685E-04 12967   0.130E-01    0.327E-02
DAV:   8    -0.376285360524E+03   -0.40660E-05   -0.25775E-05  8248   0.585E-02
   1 F= -.37628536E+03 E0= -.37628536E+03  d E =-.136667E-61

TiHgO3, as DFT relaxed it:
P-1; a 3.732, b 5.489, c 6.641, α 96.9, β 98.6, γ 108.0
Ti 2i 0.621 0.767 0.409
Hg 2i 0.886 0.270 0.099
O 2i 0.417 0.188 0.865
O 2i 0.835 0.154 0.549
O 2i 0.375 0.388 0.322
Ti has 6 O at 1.86–2.07 Å; Hg has 2 O at 2.04–2.05 Å.

The relaxation of TiHgO3 on the coarser k-mesh, printed by the script:
step   energy/eV  volume/Å³  force/(eV/Å)  pressure/GPa  cycles
   1  -183.92577    124.951         0.152         1.336       9
   2  -183.93349    125.914        0.0269         0.047      13
   3  -183.93367    125.919        0.0091        -0.048      15

VASP's OSZICAR for TiHgO3, on the final 7×5×4 k-mesh:
       N       E                     dE             d eps       ncg     rms          rms(c)
DAV:   1    -0.184084184356E+03   -0.18408E+03   -0.26454E+00 15916   0.229E+01    0.302E+00
DAV:   2    -0.183958633207E+03    0.12555E+00   -0.50632E-01 17356   0.133E+01    0.154E+00
DAV:   3    -0.183933495914E+03    0.25137E-01   -0.82515E-02 17868   0.488E+00    0.685E-01
DAV:   4    -0.183933768179E+03   -0.27226E-03   -0.96050E-03 17228   0.951E-01    0.323E-01
DAV:   5    -0.183933823868E+03   -0.55689E-04   -0.13465E-03 16276   0.543E-01    0.139E-01
DAV:   6    -0.183933830776E+03   -0.69081E-05   -0.25189E-04 16076   0.167E-01    0.462E-02
DAV:   7    -0.183933816099E+03    0.14677E-04   -0.51383E-05 13036   0.105E-01    0.136E-02
DAV:   8    -0.183933817555E+03   -0.14563E-05   -0.16260E-05  9060   0.450E-02
   1 F= -.18393382E+03 E0= -.18393382E+03  d E =-.359542E-74

SrTiO3, as DFT relaxed it:
Pm-3m; a 3.897, b 3.897, c 3.897, α 90.0, β 90.0, γ 90.0
Sr 1a 0.000 0.000 0.000
Ti 1b 0.500 0.500 0.500
O 3c 0.500 0.000 0.500
Sr has 12 O at 2.76 Å; Ti has 6 O at 1.95 Å.

The relaxation of SrTiO3 on the coarser k-mesh, printed by the script:
step  energy/eV  volume/Å³  force/(eV/Å)  pressure/GPa  cycles
   1  -69.40062     59.767             0        -1.803       8
   2  -69.40406     59.182             0         0.051      10

VASP's OSZICAR for SrTiO3, on the final 6×6×6 k-mesh:
       N       E                     dE             d eps       ncg     rms          rms(c)
DAV:   1    -0.694370584682E+02   -0.69437E+02   -0.95429E-01  2400   0.866E+00    0.730E+00
DAV:   2    -0.694224707137E+02    0.14588E-01   -0.84081E-02  3072   0.373E+00    0.432E+00
DAV:   3    -0.694247934798E+02   -0.23228E-02   -0.42350E-02  3184   0.237E+00    0.137E+00
DAV:   4    -0.694199428251E+02    0.48507E-02   -0.11657E-02  3360   0.127E+00    0.229E-01
DAV:   5    -0.694199394523E+02    0.33728E-05   -0.57242E-04  2448   0.142E-01    0.310E-01
DAV:   6    -0.694199454261E+02   -0.59738E-05   -0.40999E-05  2976   0.651E-02    0.153E-02
DAV:   7    -0.694199464688E+02   -0.10427E-05   -0.30991E-06  2480   0.120E-02
   1 F= -.69419946E+02 E0= -.69419946E+02  d E =-.674109E-17

HgO, as DFT relaxed it:
Pnma; a 6.643, b 5.510, c 3.526, α 90.0, β 90.0, γ 90.0
Hg 4c 0.615 0.750 0.749
O 4c 0.864 0.750 0.085
Hg has 2 O at 2.03–2.04 Å.

The relaxation of HgO on the coarser k-mesh, printed by the script:
step   energy/eV  volume/Å³  force/(eV/Å)  pressure/GPa  cycles
   1  -221.35669    133.957        0.0763        -1.792       9
   2  -221.37649    131.292        0.0732        -1.032      11
   3  -221.39059    128.233        0.0065         0.202      13
   4  -221.39096    128.588        0.0019         0.152      13
   5  -221.39083    129.062        0.0023        -0.042      12

VASP's OSZICAR for HgO, on the final 7×4×4 k-mesh:
       N       E                     dE             d eps       ncg     rms          rms(c)
DAV:   1    -0.221415066733E+03   -0.22142E+03   -0.15884E+00  6824   0.135E+01    0.219E+00
DAV:   2    -0.221392512959E+03    0.22554E-01   -0.14449E-01  8128   0.366E+00    0.125E+00
DAV:   3    -0.221391704628E+03    0.80833E-03   -0.10939E-02  7768   0.140E+00    0.513E-01
DAV:   4    -0.221391571877E+03    0.13275E-03   -0.11739E-03  7304   0.272E-01    0.102E-01
DAV:   5    -0.221391577781E+03   -0.59046E-05   -0.22545E-04  7704   0.161E-01    0.442E-02
DAV:   6    -0.221391578786E+03   -0.10047E-05   -0.20376E-05  5808   0.563E-02
   1 F= -.22139158E+03 E0= -.22139158E+03  d E =-.292791-116
